# The study of a defect in HSE06 for S1: Mg5Sb4S2O9

Its self-consistent runs, the preliminary ones and those for corrections included. Energies and band edges depend on the cutoff and k-points, and different programs and functionals share no zero. A gap that is reported also takes in k-points off these meshes
| Program | Functional | Cutoff (eV) | Cell | Å³/atom | k-points | Energy (eV) | Band edges on its mesh (eV) | Pressure (GPa) | Largest force (eV/Å) |
| --- | --- | --- | --- | --- | --- | --- | --- | --- | --- |
| Our DFT code | r2scan+rvv10 | 500 | Mg10Sb8O18S4 | 16.155 | 10 | −85119.37241 | 6.1597 8.9893 | −0.087 | 0.1417 |
| Our DFT code | r2scan+rvv10 | 500 | Mg10Sb8O18S4 | 16.160 | 10 | −85119.37764 | 6.1603 9.0038 | −0.012 | 0.0095 |
| Our DFT code | r2scan+rvv10 | 500 | Mg10Sb8O18S4 | 16.160 | 37 | −85119.37749 | 6.1758 8.9076 | −0.012 | 0.0095 |
| Our DFT code | r2scan (the frozen core as stored) | 500 | Mg10Sb8O18S4 | 16.160 | 10 | −85146.57961 | 6.1740 9.0524 | 0.825 | 0.0538 |
| Our DFT code | r2scan (the frozen core as stored) | 500 | Mg10Sb8O18S4 | 16.160 | 37 | −85146.57948 | 6.1893 8.9595 | 0.825 | 0.0537 |
| Our DFT code | r2scan (the frozen core as stored) | 500 | Mg10Sb8O18S4 | 16.160 | 37 | −85146.57948 | 6.1893 8.9595 |  |  |
| Our DFT code | hse06 (the frozen core as stored) | 500 | Mg10Sb8O18S4 | 16.160 | 6 | −84998.12966 | 5.8138 9.2034 |  |  |
| Our DFT code | r2scan (the frozen core as stored) | 500 | Mg10Sb8O18S4 | 16.160 | 22 | −85146.57950 | 6.1837 8.9773 | 0.825 | 0.0537 |
| VASP | r2scan | 420 | Mg10Sb8O18S4 | 16.160 | 22 | −466.78744 |  | −0.703 | 0.1115 |
| VASP | r2scan+rvv10 | 420 | Mg10Sb8O18S4 | 16.160 | 22 | −460.32948 |  | −1.446 | 0.1859 |
| Our DFT code | r2scan | 500 | Mg10Sb8O18S4 | 16.160 | 10 | −85146.58883 | 6.1758 9.0533 | 0.836 | 0.0516 |
| Our DFT code | r2scan | 500 | Mg10Sb8O18S4 | 16.160 | 37 | −85146.58870 | 6.1911 8.9601 | 0.836 | 0.0517 |
| Our DFT code | r2scan | 500 | Mg10Sb8O18S4 | 16.160 | 10 | −85146.58883 | 6.1758 9.0533 |  |  |
| Our DFT code | r2scan | 500 | Mg10Sb8O18S4 | 16.160 | 16 | −85146.58869 | 6.1785 9.0177 |  |  |

Its other runs
| Program | Run | Functional | Cutoff or basis | Atoms | k-mesh | Charge | Energy (eV) | Levels round the gap (eV) |
| --- | --- | --- | --- | --- | --- | --- | --- | --- |
| VASP | supercell | pbesol | 300 eV | 80 | one point |  | −476.08140 | 3.419 3.556 6.102 6.194 |
| VASP | supercell | pbesol | 300 eV | 80 | one point | -1 | −470.24339 | 3.394 3.534 6.050 6.110 |
| VASP | supercell | pbesol | 300 eV | 80 | one point | -1 | −469.99705 | 3.398 3.530 6.048 6.129 |
| VASP | supercell | pbesol | 300 eV | 80 | one point | -1 | −470.35616 | 3.426 3.555 6.071 6.124 |
| VASP | supercell | pbesol | 300 eV | 80 | one point | +1 | −477.46575 | 3.273 3.394 3.555 6.126 |
| VASP | supercell | pbesol | 300 eV | 80 | one point | +1 | −477.46289 | 3.271 3.393 3.546 6.127 |
| VASP | supercell | pbesol | 300 eV | 80 | one point | +1 | −475.97047 | 3.421 3.579 5.368 6.063 |
| VASP | supercell | pbesol | 300 eV | 80 | one point | -1 | −470.34854 | 3.430 3.558 6.070 6.125 |
| VASP | supercell | pbesol | 300 eV | 80 | one point |  | −473.93687 | 3.385 3.512 6.100 6.164; 3.309 3.441 3.612 6.112 |
| VASP | supercell | pbesol | 300 eV | 80 | one point |  | −473.90708 | 3.393 3.510 6.098 6.162; 3.301 3.449 3.610 6.109 |
| VASP | supercell | pbesol | 300 eV | 80 | one point |  | −473.93896 | 3.388 3.513 6.101 6.161; 3.312 3.443 3.614 6.112 |
| VASP | supercell | r2scan+rvv10 | 420 eV | 80 | one point |  | −920.63454 | 3.083 3.241 6.149 6.239 |
| VASP | supercell | r2scan+rvv10 | 420 eV | 80 | one point | -1 | −912.94841 | 3.086 3.235 6.117 6.174 |
| VASP | supercell | r2scan+rvv10 | 420 eV | 80 | one point | +1 | −917.63586 | 3.077 3.252 5.412 6.128 |
| VASP | supercell distorted for a carrier | pbesol | 300 eV | 80 | one point | -1 | −469.97106 | 3.492 4.137 6.020 6.112 |
| VASP | supercell distorted for a carrier | pbesol | 300 eV | 80 | one point | -1 | −469.93703 | 3.491 4.171 6.019 6.118 |
| VASP | supercell distorted for a carrier | pbesol | 300 eV | 80 | one point | -1 | −469.85178 | 3.571 4.240 6.016 6.086 |
| VASP | supercell distorted for a carrier | r2scan+rvv10 | 420 eV | 80 | one point | -1 | −912.53176 | 3.168 3.857 6.057 6.156 |
| VASP | supercell distorted for a carrier | r2scan+rvv10 | 420 eV | 80 | one point | -1 | −912.40454 | 3.247 3.948 6.054 6.140 |
| VASP | supercell | pbesol | 300 eV | 80 | one point | -1 | −470.35673 | 3.432 3.565 6.079 6.129 |
| VASP | supercell | pbesol | 300 eV | 80 | one point | -1 | −470.35709 | 3.429 3.555 6.071 6.122 |
| VASP | supercell | pbesol | 300 eV | 80 | one point |  | −476.07879 | 3.420 3.554 6.101 6.193 |
| VASP | supercell | hse06 | 420 eV | 80 | one point | -1 | −550.05420 | 2.652 2.826 6.332 6.410 |
| VASP | supercell | hse06 | 420 eV | 80 | one point |  | −555.44591 | 2.655 2.833 6.367 6.480 |
| VASP | supercell | hse06 | 420 eV | 80 | one point |  | −553.16525 | 2.613 2.769 6.367 6.456; 2.601 2.730 3.535 6.377 |
